# A shear to the peak of the stress for S2: SbWS4F

Its self-consistent runs, the preliminary ones and those for corrections included. Energies and band edges depend on the cutoff and k-points, and different programs and functionals share no zero. A gap that is reported also takes in k-points off these meshes
| Program | Functional | Cutoff (eV) | Cell | Å³/atom | k-points | Energy (eV) | Band edges on its mesh (eV) | Pressure (GPa) | Largest force (eV/Å) |
| --- | --- | --- | --- | --- | --- | --- | --- | --- | --- |
| Our DFT code | r2scan+rvv10 | 500 | W6Sb6S24F6 | 21.677 | 7 | −127952.15935 | 6.5908 8.3623 | 0.000 | 0.0025 |
| Our DFT code | r2scan+rvv10 | 500 | W6Sb6S24F6 | 21.677 | 26 | −127952.15863 | 6.6005 8.3624 | −0.000 | 0.0085 |
| Our DFT code | r2scan+rvv10 | 500 | W6Sb6S24F6 | 21.677 | 11 | −127952.14574 | 6.5813 8.3642 | 0.025 | 0.0019 |
| Our DFT code | r2scan+rvv10 | 500 | W6Sb6S24F6 | 21.894 | 11 | −127952.11501 | 6.4587 8.1611 | −0.467 | 0.0019 |
| Our DFT code | r2scan+rvv10 | 500 | W6Sb6S24F6 | 21.894 | 11 | −127952.11555 | 6.4553 8.1552 | −0.464 | 0.0011 |
| Our DFT code | r2scan+rvv10 | 500 | W6Sb6S24F6 | 21.894 | 11 | −127952.13887 | 6.4477 8.2429 | −0.097 | 0.0010 |
| Our DFT code | r2scan+rvv10 | 500 | W6Sb6S24F6 | 21.677 | 11 | −127952.13241 | 6.5826 8.3615 | 0.055 | 0.0012 |
| Our DFT code | r2scan+rvv10 | 500 | W6Sb6S24F6 | 21.677 | 11 | −127952.14427 | 6.5831 8.3641 | 0.031 | 0.0022 |
| Our DFT code | r2scan+rvv10 | 500 | W6Sb6S24F6 | 21.685 | 11 | −127952.14595 | 6.5764 8.3561 | 0.000 | 0.0017 |
| Our DFT code | r2scan+rvv10 | 500 | W6Sb6S24F6 | 21.709 | 11 | −127952.10448 | 6.5466 8.3305 | −0.055 | 0.0018 |
| Our DFT code | r2scan+rvv10 | 500 | W6Sb6S24F6 | 21.728 | 11 | −127952.10574 | 6.5323 8.3339 | 0.000 | 0.0020 |
| Our DFT code | r2scan+rvv10 | 500 | W6Sb6S24F6 | 21.729 | 11 | −127952.10573 | 6.5316 8.3334 | −0.005 | 0.0026 |
| Our DFT code | r2scan+rvv10 | 500 | W6Sb6S24F6 | 21.728 | 11 | −127952.10572 | 6.5330 8.3336 | 0.002 | 0.0010 |
| Our DFT code | r2scan+rvv10 | 500 | W6Sb6S24F6 | 21.729 | 11 | −127952.10573 | 6.5321 8.3329 | 0.001 | 0.0024 |
| Our DFT code | r2scan+rvv10 | 500 | W6Sb6S24F6 | 21.786 | 11 | −127952.03866 | 6.5557 8.2878 | 0.060 | 0.0267 |
| Our DFT code | r2scan+rvv10 | 500 | W6Sb6S24F6 | 21.786 | 11 | −127952.04323 | 6.5441 8.2878 | 0.062 | 0.0017 |
| Our DFT code | r2scan+rvv10 | 500 | W6Sb6S24F6 | 21.746 | 11 | −127952.05578 | 6.5726 8.3085 | 0.095 | 0.0019 |
| Our DFT code | r2scan+rvv10 | 500 | W6Sb6S24F6 | 21.692 | 11 | −127952.07404 | 6.6155 8.3437 | 0.147 | 0.0022 |
| Our DFT code | r2scan+rvv10 | 500 | W6Sb6S24F6 | 21.660 | 11 | −127952.08714 | 6.6340 8.3635 | 0.137 | 0.0026 |
| Our DFT code | r2scan+rvv10 | 500 | W6Sb6S24F6 | 21.721 | 11 | −127952.09179 | 6.5876 8.3268 | 0.051 | 0.0008 |
| Our DFT code | r2scan+rvv10 | 500 | W6Sb6S24F6 | 21.807 | 11 | −127952.09353 | 6.5368 8.2766 | −0.009 | 0.0015 |
| Our DFT code | r2scan+rvv10 | 500 | W6Sb6S24F6 | 21.795 | 11 | −127952.09356 | 6.5442 8.2839 | −0.000 | 0.0016 |
| Our DFT code | r2scan+rvv10 | 500 | W6Sb6S24F6 | 21.707 | 11 | −127952.13157 | 6.5541 8.3451 | −0.005 | 0.0008 |
| Our DFT code | r2scan+rvv10 | 500 | W6Sb6S24F6 | 21.698 | 11 | −127952.13159 | 6.5601 8.3504 | −0.000 | 0.0018 |
| Our DFT code | r2scan+rvv10 | 500 | W6Sb6S24F6 | 21.757 | 11 | −127952.05544 | 6.5056 8.3160 | 0.028 | 0.0023 |
| Our DFT code | r2scan+rvv10 | 500 | W6Sb6S24F6 | 21.789 | 11 | −127952.05567 | 6.4859 8.2989 | 0.011 | 0.0020 |
| Our DFT code | r2scan+rvv10 | 500 | W6Sb6S24F6 | 21.799 | 11 | −127952.05574 | 6.4790 8.2934 | 0.006 | 0.0014 |
| Our DFT code | r2scan+rvv10 | 500 | W6Sb6S24F6 | 21.843 | 11 | −127952.05560 | 6.4502 8.2693 | −0.014 | 0.0020 |
| Our DFT code | r2scan+rvv10 | 500 | W6Sb6S24F6 | 21.816 | 11 | −127952.05589 | 6.4685 8.2829 | −0.004 | 0.0016 |
| Our DFT code | r2scan+rvv10 | 500 | W6Sb6S24F6 | 21.812 | 11 | −127952.05590 | 6.4716 8.2859 | −0.002 | 0.0022 |
| Our DFT code | r2scan+rvv10 | 500 | W6Sb6S24F6 | 21.537 | 11 | −127952.04301 | 6.6423 8.4395 | 0.180 | 0.0016 |
| Our DFT code | r2scan+rvv10 | 500 | W6Sb6S24F6 | 21.804 | 11 | −127952.05592 | 6.4759 8.2899 | 0.005 | 0.0029 |
| Our DFT code | r2scan+rvv10 | 500 | W6Sb6S24F6 | 21.807 | 11 | −127952.05593 | 6.4742 8.2877 | 0.003 | 0.0014 |
| Our DFT code | r2scan+rvv10 | 500 | W6Sb6S24F6 | 21.768 | 11 | −127952.08276 | 6.5031 8.3108 | −0.002 | 0.0020 |
| Our DFT code | r2scan+rvv10 | 500 | W6Sb6S24F6 | 21.764 | 11 | −127952.08275 | 6.5056 8.3131 | −0.003 | 0.0025 |
| Our DFT code | r2scan+rvv10 | 500 | W6Sb6S24F6 | 21.846 | 11 | −127952.02653 | 6.4484 8.2648 | 0.010 | 0.0018 |
| Our DFT code | r2scan+rvv10 | 500 | W6Sb6S24F6 | 21.906 | 11 | −127952.02634 | 6.4114 8.2299 | −0.029 | 0.0019 |
| Our DFT code | r2scan+rvv10 | 500 | W6Sb6S24F6 | 21.864 | 11 | −127952.02657 | 6.4379 8.2544 | −0.001 | 0.0010 |
| Our DFT code | r2scan+rvv10 | 500 | W6Sb6S24F6 | 21.863 | 11 | −127952.02659 | 6.4386 8.2550 | −0.000 | 0.0019 |
| Our DFT code | r2scan+rvv10 | 500 | W6Sb6S24F6 | 21.859 | 11 | −127952.02659 | 6.4410 8.2576 | 0.004 | 0.0018 |
| Our DFT code | r2scan+rvv10 | 500 | W6Sb6S24F6 | 21.861 | 11 | −127952.02663 | 6.4389 8.2560 | 0.003 | 0.0016 |
| Our DFT code | r2scan+rvv10 | 500 | W6Sb6S24F6 | 21.864 | 11 | −127952.02662 | 6.4377 8.2541 | −0.000 | 0.0012 |
